# A search for the first reaction for F1-1: Ca3Sc2P4O16

Its self-consistent runs, the preliminary ones and those for corrections included. Energies and band edges depend on the cutoff and k-points, and different programs and functionals share no zero
| Program | Functional | Cutoff (eV) | Cell | Å³/atom | k-points | Energy (eV) | Pressure (GPa) | Largest force (eV/Å) |
| --- | --- | --- | --- | --- | --- | --- | --- | --- |
| VASP | r2scan+rvv10 (spin) | 500 | Ca3P2O8 | 11.381 | 7 | −140.33340 |  | 0.0481 |
| VASP | r2scan+rvv10 | 600 | Ca3P2O8 | 11.227 | 5 | −140.37692 | −0.016 | 0.0044 |
| VASP | r2scan+rvv10 | 600 | Ca3P2O8 | 11.227 | 28 | −140.37695 | −0.003 | 0.0039 |
| VASP | r2scan+rvv10 (spin) | 500 | Sc2P2O8 | 10.511 | 9 | −129.69092 |  | 0.0733 |
| VASP | r2scan+rvv10 | 600 | Sc2P2O8 | 10.378 | 6 | −129.72901 | 0.046 | 0.0014 |
| VASP | r2scan+rvv10 | 600 | Sc2P2O8 | 10.378 | 27 | −129.72899 | 0.070 | 0.0018 |
| VASP | r2scan+rvv10 | 600 | C1O2 | 650.000 | 1 | −25.19197 | −0.000 | 0.0070 |
| VASP | r2scan+rvv10 | 600 | C1O2 | 650.000 | 1 | −25.19196 | −0.000 | 0.0071 |
| VASP | r2scan+rvv10 (spin) | 500 | C4O8 | 17.268 | 4 | −101.83379 |  | 0.3835 |
| VASP | r2scan+rvv10 | 600 | C4O8 | 13.412 | 4 | −102.13509 | −0.075 | 0.0238 |
| VASP | r2scan+rvv10 | 600 | C4O8 | 13.446 | 4 | −102.13466 | −0.008 | 0.0006 |
| VASP | r2scan+rvv10 | 600 | C4O8 | 13.446 | 15 | −102.13500 | −0.185 | 0.0004 |
| VASP | r2scan+rvv10 (spin) | 500 | C4O8 | 14.733 | 6 | −102.00402 |  | 0.3249 |
| VASP | r2scan+rvv10 | 600 | C4O8 | 13.441 | 4 | −102.13432 | −0.038 | 0.0099 |
| VASP | r2scan+rvv10 | 600 | C4O8 | 13.441 | 15 | −102.13514 | −0.208 | 0.0097 |
| VASP | r2scan+rvv10 (spin) | 500 | C2O4 | 14.759 | 18 | −50.96311 |  | 0.3321 |
| VASP | r2scan+rvv10 | 600 | C2O4 | 13.429 | 15 | −51.01568 | −0.078 | 0.0307 |
| VASP | r2scan+rvv10 | 600 | C2O4 | 13.429 | 60 | −51.01582 | −0.232 | 0.0301 |
| VASP | r2scan+rvv10 (spin) | 500 | Ca4C4O12 | 11.249 | 10 | −204.96299 |  | 0.1856 |
| VASP | r2scan+rvv10 | 600 | Ca4C4O12 | 11.009 | 8 | −205.05601 | −0.009 | 0.0039 |
| VASP | r2scan+rvv10 | 600 | Ca4C4O12 | 11.009 | 24 | −205.05611 | −0.126 | 0.0038 |
| VASP | r2scan+rvv10 (spin) | 500 | Ca8P8O28 | 13.159 | 6 | −459.49653 |  | 0.1061 |
| VASP | r2scan+rvv10 | 600 | Ca8P8O28 | 12.772 | 4 | −459.72904 | 0.007 | 0.0116 |
| VASP | r2scan+rvv10 | 600 | Ca8P8O28 | 12.772 | 14 | −459.73049 | 0.012 | 0.0111 |
| VASP | r2scan+rvv10 (spin) | 500 | Ca8P12O38 | 12.849 | 7 | −585.21014 |  | 0.2914 |
| VASP | r2scan+rvv10 | 600 | Ca8P12O38 | 12.642 | 4 | −585.41707 | −0.062 | 0.0390 |
| VASP | r2scan+rvv10 | 600 | Ca8P12O38 | 12.642 | 19 | −585.41765 | −0.076 | 0.0397 |
